# Excerpts of the magnetic runs: SrCoCu3O4 (part 1 of 4)

The nominal charges in SrCoCu3O4 are Sr +2, Co +3, Cu +1 and O -2.

Starting structure, polymorph F1 (state F1-1), as r²SCAN+rVV10 relaxed it
atoms  volume (Å³ an atom)
18     13.491

Our DFT code, linear response in r²SCAN+U, polymorph F1, in a first state, with U in = Co 4.0 eV, Cu 4.0 eV, cell repeated 2×2×1
Crystal: 72 atoms, lattice volume = 971.381 Å³
Co (atom 8 and its equivalents): n₀ = 7.2666, χ₀ = -0.0971 eV⁻¹, χ = -0.0656 eV⁻¹, U = 4.923 eV
Cu (atom 10 and its equivalents): n₀ = 9.7209, χ₀ = -0.0758 eV⁻¹, χ = -0.0465 eV⁻¹, U = 8.238 eV
Cu (atom 11 and its equivalents): n₀ = 9.7208, χ₀ = -0.0758 eV⁻¹, χ = -0.0465 eV⁻¹, U = 8.238 eV
Cu (atom 12 and its equivalents): n₀ = 9.3508, χ₀ = -0.1098 eV⁻¹, χ = -0.0783 eV⁻¹, U = 3.646 eV
Cu (atom 13 and its equivalents): n₀ = 9.3508, χ₀ = -0.1098 eV⁻¹, χ = -0.0783 eV⁻¹, U = 3.646 eV

Our DFT code, linear response in r²SCAN+U, polymorph F1, in the lowest state of the search below, with U in = Co 4.92 eV, Cu 6.71 eV, cell repeated 2×2×1
Crystal: 72 atoms, lattice volume = 971.381 Å³
Co (atom 8 and its equivalents): n₀ = 7.2416, χ₀ = -0.0829 eV⁻¹, χ = -0.0590 eV⁻¹, U = 4.868 eV
Cu (atom 10 and its equivalents): n₀ = 9.7703, χ₀ = -0.0555 eV⁻¹, χ = -0.0369 eV⁻¹, U = 9.033 eV
Cu (atom 11 and its equivalents): n₀ = 9.7703, χ₀ = -0.0555 eV⁻¹, χ = -0.0369 eV⁻¹, U = 9.034 eV
Cu (atom 12 and its equivalents): n₀ = 9.3219, χ₀ = -0.0968 eV⁻¹, χ = -0.0728 eV⁻¹, U = 3.394 eV
Cu (atom 13 and its equivalents): n₀ = 9.3219, χ₀ = -0.0968 eV⁻¹, χ = -0.0728 eV⁻¹, U = 3.394 eV

U by element, polymorph F1. The U used comes from the state before the last search, as the mean over that element's sites, and the last column is how far it moves when recalculated in that search's lowest state
element  U used (eV)  from             change (eV)
Co       4.92         linear response  -0.05
Cu       6.71         linear response  0.44

Occupation-matrix control in r²SCAN+U, polymorph F1, Co with 7 electrons: 12 of 12 starts converged (the shell has 10 high-spin fillings), and the lowest 10 are listed
start                            above lowest (eV an ion)  gap (eV)  moments (μB)
↑ z2 xz yz x2-y2 xy, ↓ xz x2-y2  0.0000                    1.99      O |m| 0.12 to 0.13 Co +2.49,+2.49 Cu |m| 0.03 to 0.66
↑ z2 xz yz x2-y2 xy, ↓ yz x2-y2  0.0000                    1.99      O |m| 0.12 to 0.13 Co +2.49,+2.49 Cu |m| 0.03 to 0.66
↑ z2 xz yz x2-y2 xy, ↓ z2 xz     0.0000                    1.99      O |m| 0.12 to 0.13 Co +2.49,+2.49 Cu |m| 0.03 to 0.66
↑ z2 xz yz x2-y2 xy, ↓ z2 yz     0.0000                    1.99      O |m| 0.12 to 0.13 Co +2.49,+2.49 Cu |m| 0.03 to 0.66
↑ z2 xz yz x2-y2 xy, ↓ yz xy     0.0001                    1.99      O |m| 0.12 to 0.13 Co +2.49,+2.49 Cu |m| 0.03 to 0.66
↑ z2 xz yz x2-y2 xy, ↓ xz xy     0.0001                    1.99      O |m| 0.12 to 0.13 Co +2.49,+2.49 Cu |m| 0.03 to 0.66
↑ z2 xz yz x2-y2 xy, ↓ z2 xy     0.6951                    1.46      O |m| 0.11 to 0.11 Co +2.53,+2.53 Cu |m| 0.02 to 0.66
↑ z2 xz yz x2-y2 xy, ↓ xz yz     0.7337                    2.02      O |m| 0.10 to 0.13 Co +2.50,+2.50 Cu |m| 0.03 to 0.67
↑ z2 xz yz x2-y2 xy, ↓ z2 x2-y2  0.9942                    1.93      O |m| 0.11 to 0.11 Co +2.54,+2.54 Cu |m| 0.02 to 0.66
↑ z2 xz yz x2-y2 xy, ↓ x2-y2 xy  0.9943                    1.93      O |m| 0.11 to 0.11 Co +2.54,+2.54 Cu |m| 0.02 to 0.66

Occupation-matrix control in r²SCAN+U, polymorph F1, Cu with 10 electrons: 1 of 1 starts converged (the shell has 1 high-spin filling), and the lowest 1 are listed
start                                     above lowest (eV an ion)  gap (eV)  moments (μB)
↑ z2 xz yz x2-y2 xy, ↓ z2 xz yz x2-y2 xy  0.0000                    1.99      O |m| 0.12 to 0.13 Co +2.49,+2.49 Cu |m| 0.03 to 0.67

U-ramping in r²SCAN+U, polymorph F1
share of U  E (eV)        gap (eV)
0           -61710.70414  0.596
0.1         -61709.77506  0.774
0.2         -61708.88633  0.934
0.4         -61707.21614  1.23
0.6         -61705.67298  1.474
0.8         -61704.24321  1.721
1           -61702.91706  1.99

The routes to the ground state at that U, polymorph F1. Each is named for its start, which the run is free to leave. The fillings tried have the nominal charge's count of electrons, or one within an electron of it. Where none of them beat the state that the search began with, an element's lowest filling is that state's
route                          E (eV)        gap (eV)  moments (μB)
lowest of all                  -61702.91706  1.989     O +0.12,+0.12,+0.13,+0.13,+0.12,+0.12,+0.13,+0.13 Co +2.49,+2.49 Cu +0.03,+0.03,+0.66,+0.66,+0.03,+0.03
each element's lowest filling  -61702.91705  1.99      O +0.12,+0.12,+0.13,+0.13,+0.12,+0.12,+0.13,+0.13 Co +2.49,+2.49 Cu +0.03,+0.03,+0.66,+0.66,+0.03,+0.03
Our code's search              -61702.91706  1.989     O +0.12,+0.12,+0.13,+0.13,+0.12,+0.12,+0.13,+0.13 Co +2.49,+2.49 Cu +0.03,+0.03,+0.66,+0.66,+0.03,+0.03
U-ramping                      -61702.91706  1.99      O +0.12,+0.12,+0.13,+0.13,+0.12,+0.12,+0.13,+0.13 Co +2.49,+2.49 Cu +0.03,+0.03,+0.66,+0.66,+0.03,+0.03

The state that goes on, after relaxation of the cell and atoms in r²SCAN+U+D4, polymorph F1
state      atoms  volume (Å³ an atom)  space group  E (eV)        gap (eV)  moments (μB)
filling 1  18     13.782               C2/c         -61704.81241  2.142     O +0.12,+0.12,+0.12,+0.12,+0.12,+0.12,+0.12,+0.12 Co +2.51,+2.51 Cu +0.02,+0.02,+0.67,+0.67,+0.02,+0.02

The primitive cell to which the supercells and wavevectors below refer, and its spins, polymorph F1
a =   4.0204  -4.1454   0.0218  (Å; length 5.775)
b =   4.0209   4.1459   0.0216  (Å; length 5.776)
c =  -0.2744  -0.0002   7.4400  (Å; length 7.445)
element  fractional position   moment (μB)
Co       0.1536 0.8471 0.2497  +2.51
Co       0.8465 0.1541 0.7497  +2.51
Cu       0.5001 0.0006 0.4997  +0.67
Cu       0.0001 0.5006 0.9997  +0.67

Collinear spin orders in r²SCAN+U, polymorph F1: the lowest 14 of 30, each against parallel spins in its own supercell (rows of the matrix on the primitive cell)
supercell    spins         above parallel (meV a primitive cell)  gap (eV)
110/020/001  udduduud      -1.240                                 2.37
100/011/002  udddduuu      -0.331                                 2.32
100/020/001  udduduud      12.233                                 2.27
100/020/001  udduduuu      12.607                                 2.11
100/020/001  uuuudddd      14.362                                 2.31
100/020/001  uuuuddud      15.106                                 2.12
100/010/003  uuudduduuddd  18.902                                 2.13
100/011/002  udduduud      24.812                                 2.18
102/012/003  uuuuududdddd  24.929                                 2.25
110/020/001  uuuuuudd      25.952                                 2.24
110/020/001  uuuudddd      26.171                                 2.33
110/020/001  uduuuddd      26.242                                 2.33
110/020/001  uduududd      26.778                                 2.27
110/020/001  uuuudduu      27.081                                 2.06

The order that is called the lowest from here on, polymorph F1
udduduud in 110/020/001

Heisenberg fit, E = −Σ J s·s′ over pairs of unit spins within 7.0 Å, polymorph F1: 30 orders, rms energy 31.795 meV, rms miss of an order that is left out 1.135 meV
pair   distance (Å)  pairs a cell  J (meV)  error (meV)
Co–Co  4.51–4.51     2             0.208    0.086
Co–Co  5.62–5.63     2             -0.049   0.095
Co–Co  5.77–5.79     6             0.013    0.044
Co–Co  6.85–6.85     2             -0.088   0.076
Co–Cu  2.81–2.81     4             6.978    0.072
Co–Cu  4.35–4.35     4             0.176    0.068
Co–Cu  5.67–5.68     4             -0.290   0.068
Co–Cu  6.05–6.05     4             0.095    0.071
Co–Cu  6.42–6.42     4             -0.003   0.066
Co–Cu  6.76–6.76     4             -0.253   0.066
Cu–Cu  5.39–5.39     2             -0.122   0.088
Cu–Cu  5.56–5.57     6             0.249    0.044
Cu–Cu  5.77–5.78     4             -0.149   0.048

Our DFT code, HSE06, polymorph F1, the lowest order, run in supercell 110/020/001
Crystal: 36 atoms, lattice volume = 496.149 Å³
Magnetization: 0.0000 μB (216.0000 up, 216.0000 down)
Absolute magnetization: 16.5587 μB (∫|ρ↑−ρ↓|, with the PAW one-centre terms)
E sigma→0 (E₀):  -123254.047852 eV

Our DFT code, HSE06, polymorph F1, a rival (uuuu in 100/010/001), run in supercell 110/020/001
Crystal: 36 atoms, lattice volume = 496.149 Å³
Magnetization: 16.0000 μB (224.0000 up, 208.0000 down)
Absolute magnetization: 16.8471 μB (∫|ρ↑−ρ↓|, with the PAW one-centre terms)
E sigma→0 (E₀):  -123254.051795 eV


Classical Monte Carlo on the fitted couplings, without anisotropy, polymorph F1. The order parameter m is the root of the spins' share in their strongest wavevector, and the other columns are the largest cell's. χ is from the net moment's mean square with nothing subtracted, so in a cell with a net moment it grows with the cell
T (K)  m, 576 spins  m, 1536 spins  m, 3200 spins  C (k_B a spin)  χ (μB/T a spin)  net moment / saturation  wavevector
5.32   0.889         0.882          0.880          1.15            0.127            0.017                    0.5 0.5 0
7.06   0.846         0.841          0.836          1.00            0.109            0.018                    0.5 0.5 0
9.36   0.783         0.778          0.770          1.05            0.134            0.024                    0.5 0.5 0
11.6   0.710         0.704          0.705          1.20            0.133            0.027                    0.5 0.5 0
15.4   0.577         0.560          0.554          1.44            0.166            0.034                    0.5 0.5 0
20     0.309         0.217          0.180          1.15            0.152            0.038                    0.5 0.5 0
25.2   0.221         0.153          0.116          0.95            0.115            0.037                    0.4 0.5 0.125
33.5   0.191         0.127          0.094          0.72            0.0672           0.033                    0.4 0.6 0

Peaks in that Monte Carlo, polymorph F1
spins  peak of m's variance (K)  maximum of smoothed C (K)  its height (k_B a spin)
576    17.79                     15.4                       1.46
1536   17.89                     17.7                       1.55
3200   17.53                     16.5                       1.37
peak of m's variance for 8 sets of couplings drawn from the fit's errors, each cooled through half as many temperatures, 576 spins (K): 13.53, 18.94, 15.97, 21.7, 6.34, 17.42, 16.22, 18.6
their standard deviation (K): 4.62
m at the lowest temperature (1.39 K), from the smallest cell to the largest: 0.972, 0.971, 0.970
the largest cell's strongest wavevector at the 39 temperatures below the peak: 0.5 0.5 0 at 39
its highest m there: 0.970

The lowest order after its own relaxation in r²SCAN+U+D4, polymorph F1. A supercell has its own k-mesh, so this energy doesn't compare with the primitive cell's
state         atoms  volume (Å³ an atom)  space group  E (eV)         gap (eV)  moments (μB)
lowest order  36     13.782               C2/c         -123409.62664  2.33      O |m| 0.11 to 0.12 Co +2.51,-2.51,-2.51,+2.51 Cu |m| 0.00 to 0.67


Our DFT code, the lowest of the runs with spin–orbit coupling, polymorph F1. Fully relativistic potentials give this energy a zero of its own.
  R²SCAN+U gives a shell that isn't half full too little orbital moment, in an f shell by several times, so its orbital and total
  moments here are unreliable
Magnetization: |M| = 0.0000 μB,  M = (+0.0000, -0.0000, -0.0000) μB
E sigma→0 (E₀):  -123362.561230 eV
--- Hubbard shell moments (per corrected site; Tr N in electrons; μ in μ_B) ---
  shell 0 (Co): Tr N=7.2298  μ_S=(+2.5737, +0.0024, +0.8346)  μ_L=(+0.0948, +0.0001, +0.0382)  μ=(+2.6685, +0.0025, +0.8728)
  shell 1 (Co): Tr N=7.2298  μ_S=(-2.5737, -0.0024, -0.8346)  μ_L=(-0.0948, -0.0001, -0.0382)  μ=(-2.6685, -0.0025, -0.8728)
  shell 2 (Cu): Tr N=9.7949  μ_S=(-0.0022, -0.0000, -0.0006)  μ_L=(+0.0000, +0.0001, -0.0000)  μ=(-0.0022, +0.0001, -0.0006)
  shell 3 (Cu): Tr N=9.7949  μ_S=(+0.0022, +0.0000, +0.0006)  μ_L=(-0.0000, +0.0001, +0.0000)  μ=(+0.0022, +0.0001, +0.0006)
  shell 4 (Cu): Tr N=9.3151  μ_S=(-0.5914, -0.0006, -0.1917)  μ_L=(-0.0229, -0.0030, -0.0112)  μ=(-0.6143, -0.0036, -0.2030)
  (the other shells' lines are left out)



Our DFT code, high-frequency dielectric tensor by linear response in HSE06, polymorph F1, and the hybrid's share of exact exchange
  4.515    0.000    0.093
  0.000    4.304    0.000
  0.093    0.000    4.646
3 / trace = 3 / 13.465 = 0.223
Our DFT code warned that the k-mesh looks too coarse for this response.

On the structure relaxed in r2SCAN+EpsX+D4, polymorph F1 (36 atoms, C2/c, 13.473 Å³ an atom). The gaps are between the points of a coarse k-mesh, and so are upper limits
method and order                E (eV)         gap (eV)  net moment (μB)  moments (μB)
r2SCAN+EpsX+D4, lowest order    -123391.13376  3.52      0.0              O |m| 0.12 to 0.13 Co +2.48,-2.48,-2.48,+2.48 Cu |m| 0.01 to 0.72
r2SCAN+EpsX+D4, parallel spins  -123391.13747  3.331     16.0             O |m| 0.13 to 0.13 Co +2.48,+2.48,+2.48,+2.48 Cu |m| 0.04 to 0.72
HSE06+D4, lowest order          -123262.17767  2.621     0.0              O |m| 0.13 to 0.13 Co +2.44,-2.44,-2.44,+2.44 Cu |m| 0.01 to 0.69

The lowest order's own cell after that relaxation, and its moments over 0.3 μB, polymorph F1
a =  -0.3044   0.0000   7.4565  (Å; length 7.463)
b =   7.9534  -0.0000   0.0079  (Å; length 7.953)
c =  -0.0000   8.1784   0.0001  (Å; length 8.178)
element  fractional position   moment (μB)
Co       0.2497 0.5003 0.3493  +2.48
Co       0.7497 0.5003 0.6512  -2.48
Cu       0.4997 0.2504 0.7503  -0.72
Cu       0.9997 0.2504 0.2503  +0.72
Co       0.2497 0.0003 0.8493  -2.48
Co       0.7497 0.0003 0.1512  +2.48
Cu       0.4997 0.7503 0.2503  +0.72
Cu       0.9997 0.7503 0.7503  -0.72

Starting structure, polymorph F2 (state F2-1), from a relaxation in r²SCAN+rVV10 that didn't meet its tolerances
atoms  volume (Å³ an atom)
36     13.133

Our DFT code, linear response in r²SCAN+U, polymorph F2, in a first state, with U in = Co 4.0 eV, cell repeated 2×1×1
Crystal: 72 atoms, lattice volume = 945.582 Å³
Co (atom 16 and its equivalents): n₀ = 7.2364, χ₀ = -0.0899 eV⁻¹, χ = -0.0586 eV⁻¹, U = 5.913 eV
Co (atom 17 and its equivalents): n₀ = 7.2407, χ₀ = -0.0918 eV⁻¹, χ = -0.0602 eV⁻¹, U = 5.695 eV
Co (atom 18 and its equivalents): n₀ = 7.2364, χ₀ = -0.0899 eV⁻¹, χ = -0.0586 eV⁻¹, U = 5.913 eV
Co (atom 19 and its equivalents): n₀ = 7.2407, χ₀ = -0.0918 eV⁻¹, χ = -0.0602 eV⁻¹, U = 5.695 eV

Our DFT code, linear response in r²SCAN+U, polymorph F2, in the lowest state of an earlier search, with U in = Co 5.8 eV, cell repeated 2×1×1
Crystal: 72 atoms, lattice volume = 945.582 Å³
Co (atom 16 and its equivalents): n₀ = 7.2054, χ₀ = -0.0627 eV⁻¹, χ = -0.0474 eV⁻¹, U = 5.162 eV
Co (atom 17 and its equivalents): n₀ = 7.2065, χ₀ = -0.0645 eV⁻¹, χ = -0.0488 eV⁻¹, U = 4.976 eV
Co (atom 18 and its equivalents): n₀ = 7.2054, χ₀ = -0.0627 eV⁻¹, χ = -0.0474 eV⁻¹, U = 5.162 eV
Co (atom 19 and its equivalents): n₀ = 7.2065, χ₀ = -0.0645 eV⁻¹, χ = -0.0488 eV⁻¹, U = 4.975 eV

Our DFT code, linear response in r²SCAN+U, polymorph F2, in the lowest state of the search below, with U in = Co 5.07 eV, cell repeated 2×1×1
Crystal: 72 atoms, lattice volume = 945.582 Å³
Co (atom 16 and its equivalents): n₀ = 7.2178, χ₀ = -0.0716 eV⁻¹, χ = -0.0516 eV⁻¹, U = 5.425 eV
Co (atom 17 and its equivalents): n₀ = 7.2201, χ₀ = -0.0735 eV⁻¹, χ = -0.0531 eV⁻¹, U = 5.225 eV
Co (atom 18 and its equivalents): n₀ = 7.2178, χ₀ = -0.0716 eV⁻¹, χ = -0.0516 eV⁻¹, U = 5.425 eV
Co (atom 19 and its equivalents): n₀ = 7.2201, χ₀ = -0.0735 eV⁻¹, χ = -0.0531 eV⁻¹, U = 5.225 eV



Occupation-matrix control in r²SCAN+U, polymorph F2, Co with 7 electrons: 12 of 12 starts converged (the shell has 10 high-spin fillings), and the lowest 10 are listed
start                            above lowest (eV an ion)  gap (eV)  moments (μB)
↑ z2 xz yz x2-y2 xy, ↓ z2 xz     0.0000                    0.00      O |m| 0.02 to 0.11 Co |m| 2.55 to 2.56 Cu |m| 0.01 to 0.38
↑ z2 xz yz x2-y2 xy, ↓ xz x2-y2  0.0000                    0.00      O |m| 0.02 to 0.11 Co |m| 2.55 to 2.56 Cu |m| 0.01 to 0.38
↑ z2 xz yz x2-y2 xy, ↓ xz yz     0.0419                    0.00      O |m| 0.02 to 0.11 Co |m| 2.54 to 2.55 Cu |m| 0.01 to 0.38
↑ z2 xz yz x2-y2 xy, ↓ xz xy     0.2798                    0.00      O |m| 0.02 to 0.12 Co |m| 2.53 to 2.54 Cu |m| 0.01 to 0.38
↑ z2 xz yz x2-y2 xy, ↓ x2-y2 xy  0.3437                    0.00      O |m| 0.01 to 0.12 Co |m| 2.58 to 2.58 Cu |m| 0.00 to 0.38
↑ z2 xz yz x2-y2 xy, ↓ z2 xy     0.3441                    0.00      O |m| 0.01 to 0.11 Co |m| 2.58 to 2.58 Cu |m| 0.00 to 0.38
↑ z2 xz yz x2-y2 xy, ↓ yz xy     0.4051                    0.00      O |m| 0.01 to 0.12 Co |m| 2.54 to 2.55 Cu |m| 0.01 to 0.38
↑ z2 xz yz x2-y2 xy, ↓ z2 yz     0.6167                    0.00      O |m| 0.01 to 0.11 Co |m| 2.57 to 2.58 Cu |m| 0.00 to 0.38
↑ z2 xz yz x2-y2 xy, ↓ yz x2-y2  0.6167                    0.00      O |m| 0.01 to 0.11 Co |m| 2.57 to 2.58 Cu |m| 0.00 to 0.38
↑ xz yz x2-y2 xy, ↓ xz yz xy     0.6654                    0.00      O |m| 0.01 to 0.11 Co |m| 0.91 to 0.91 Cu |m| 0.00 to 0.38

Our DFT code, U-ramping in r²SCAN+U, polymorph F2 (some columns)
ramp step   1: up U = 0.0000 eV  F+E_penalty+E_count = -123421.25407704 eV  (n_scf = 54, accepted)
ramp step   2: up U = 0.2500 eV  F+E_penalty+E_count = -123420.98942846 eV  (n_scf = 26, accepted)
ramp step   3: up U = 0.5000 eV  F+E_penalty+E_count = -123420.73745800 eV  (n_scf = 26, accepted)
ramp step   4: up U = 1.0000 eV  F+E_penalty+E_count = -123420.27400521 eV  (n_scf = 35, accepted)
ramp step   5: up U = 1.5000 eV  F+E_penalty+E_count = -123419.85072680 eV  (n_scf = 32, accepted)
ramp step   6: up U = 2.2500 eV  F+E_penalty+E_count = -123419.26400599 eV  (n_scf = 37, accepted)
ramp step   7: up U = 3.0000 eV  F+E_penalty+E_count = -123418.72564019 eV  (n_scf = 38, accepted)
ramp step   8: up U = 3.7500 eV  F+E_penalty+E_count = -123418.22837414 eV  (n_scf = 35, accepted)
ramp step   9: up U = 4.5000 eV  F+E_penalty+E_count = -123417.76684627 eV  (n_scf = 33, accepted)
ramp step  10: up U = 5.0700 eV  F+E_penalty+E_count = -123417.43745281 eV  (n_scf = 38, accepted)

The routes to the ground state at that U, polymorph F2. Each is named for its start, which the run is free to leave. The fillings tried have the nominal charge's count of electrons, or one within an electron of it. Where none of them beat the state that the search began with, an element's lowest filling is that state's
route                          E (eV)         gap (eV)  moments (μB)
lowest of all                  -123417.44452  0.0       O |m| 0.02 to 0.11 Co +2.55,+2.56,+2.55,+2.56 Cu |m| 0.01 to 0.38
each element's lowest filling  -123417.44452  0.0       O |m| 0.02 to 0.11 Co +2.55,+2.56,+2.55,+2.56 Cu |m| 0.01 to 0.38
Our code's search              -123417.43594  0.0       O |m| 0.00 to 0.12 Co +2.55,+2.56,+2.55,+2.56 Cu |m| 0.00 to 0.38
U-ramping                      -123417.43593  0.0       O |m| 0.00 to 0.12 Co +2.55,+2.56,+2.55,+2.56 Cu |m| 0.00 to 0.38

Unlike fillings after relaxation of the cell and atoms in r²SCAN+U+D4, polymorph F2. The spin orders are calculated on filling 2
state      atoms  volume (Å³ an atom)  space group  E (eV)         gap (eV)  moments (μB)
filling 1  36     13.407               P2_1/m       -123421.15652  0.0       O |m| 0.03 to 0.11 Co +2.60,+2.60,+2.60,+2.60 Cu |m| 0.00 to 0.27
filling 2  36     13.41                P2_1/m       -123421.17096  0.0       O |m| 0.03 to 0.11 Co +2.60,+2.60,+2.60,+2.60 Cu |m| 0.00 to 0.27
filling 3  36     13.149               P2_1/m       -123418.43594  0.0       Co +0.91,+0.91,+0.91,+0.91 Cu |m| 0.00 to 0.26

The same in HSE06+D4, polymorph F2
state      E (eV)         gap (eV)  moments (μB)
filling 2  -123261.63758  0.907     O |m| 0.05 to 0.21 Co +2.57,+2.57,+2.57,+2.57 Cu |m| 0.03 to 0.69
filling 3  -123259.47885  0.923     O |m| 0.01 to 0.21 Co +0.86,+0.86,+0.86,+0.86 Cu |m| 0.01 to 0.69

The primitive cell to which the supercells and wavevectors below refer, and its spins, polymorph F2
a =   0.0000  -4.0993   0.0000  (Å; length 4.099)
b =  -8.7627   0.0000   0.0992  (Å; length 8.763)
c =   4.2170   0.0001 -13.4870  (Å; length 14.131)
element  fractional position   moment (μB)
Co       0.7465 0.1036 0.5647  +2.60
Co       0.7494 0.7517 0.5434  +2.60
Co       0.2465 0.8962 0.4357  +2.60
Co       0.2495 0.2482 0.4570  +2.60

Collinear spin orders in r²SCAN+U, polymorph F2: the lowest 14 of 32, each against parallel spins in its own supercell (rows of the matrix on the primitive cell)
supercell    spins     above parallel (meV a primitive cell)  gap (eV)
101/010/002  uuuudddd  -365.822                               0.42
101/011/002  uuuddddu  -365.541                               0.42
101/010/002  uuuddddu  -365.528                               0.42
101/010/002  ududdudu  -363.434                               0.41
101/010/002  uuuuuddd  -348.418                               0.41
101/011/002  uuuudddd  -294.302                               0.24
101/011/002  ududdudu  -223.214                               0.23
100/011/002  uuuudddd  -45.592                                0.00
100/010/001  uddu      -45.468                                0.00
100/010/002  udduduud  -43.914                                0.00
100/010/002  uuuudddd  -33.663                                0.00
100/010/001  uudu      -32.895                                0.00
100/011/002  uuuddddu  -32.341                                0.00
100/020/001  udduduud  -32.335                                0.00

The order that is called the lowest from here on, polymorph F2
uuuudddd in 101/010/002

Heisenberg fit, E = −Σ J s·s′ over pairs of unit spins within 13.0 Å, polymorph F2: 32 orders, rms energy 159.163 meV, rms miss of an order that is left out 40.101 meV
pair   distance (Å)  pairs a cell  J (meV)         error (meV)
Co–Co  2.96–3.06     8             -0.940          1.802
Co–Co  4.10–4.10     4             -39.227         2.139
Co–Co  4.67–4.67     2             -2.332          3.335
Co–Co  5.07–5.09     4             -1.529          2.059
Co–Co  5.28–5.28     2             -1.155          2.855
Co–Co  5.78–5.78     2             not determined
Co–Co  6.51–6.56     6             not determined
Co–Co  7.08–7.09     4             not determined
Co–Co  7.45–7.46     6             not determined
Co–Co  7.84–7.98     4             not determined
Co–Co  8.20–8.20     4             not determined
Co–Co  8.72–8.76     8             not determined
Co–Co  9.44–9.46     4             not determined
Co–Co  9.67–9.86     10            not determined
Co–Co  10.02–10.04   4             not determined
Co–Co  10.37–10.51   8             not determined
Co–Co  10.79–10.80   4             not determined
Co–Co  11.07–11.07   2             not determined
Co–Co  11.35–11.35   2             not determined
Co–Co  11.76–11.88   4             not determined
Co–Co  12.00–12.00   8             not determined
Co–Co  12.25–12.45   16            not determined
Co–Co  12.45–12.65   10            not determined
Co–Co  12.67–12.82   4             not determined




Classical Monte Carlo on the fitted couplings, without anisotropy, polymorph F2. Those that aren't determined keep the damped fit's own values. The order parameter m is the root of the spins' share in their strongest wavevector, and the other columns are the largest cell's. χ is from the net moment's mean square with nothing subtracted, so in a cell with a net moment it grows with the cell
T (K)  m, 256 spins  m, 1152 spins  m, 4320 spins  C (k_B a spin)  χ (μB/T a spin)  net moment / saturation  wavevector
9.53   0.754         0.674          0.576          0.97            0.00145          0.001                    0.5 0 0.167
11.8   0.772         0.645          0.577          1.03            0.00179          0.002                    0.5 0 0.333
15.6   0.747         0.639          0.515          0.92            0.00168          0.002                    0.5 0 0.333
20     0.679         0.627          0.522          1.06            0.00147          0.002                    0.5 0 0.167
25.6   0.660         0.537          0.483          0.97            0.00167          0.002                    0.5 0 0.333
34     0.621         0.513          0.453          1.07            0.00181          0.003                    0.5 0 0.333
45.2   0.537         0.474          0.348          1.04            0.00161          0.003                    0.5 0 0.333
55.9   0.542         0.384          0.324          0.89            0.00171          0.004                    0.5 0 0.333
74.1   0.484         0.341          0.239          1.26            0.0018           0.004                    0.5 0 0.333

Peaks in that Monte Carlo, polymorph F2
spins  peak of m's variance (K)  maximum of smoothed C (K)  its height (k_B a spin)
256    3.74                      16.8                       1.10
1152   29.95                     122                        1.14
4320   30.09                     69.1                       1.20
peak of m's variance for 8 sets of couplings drawn from the fit's errors, each cooled through half as many temperatures, 256 spins (K): 8.5, 11.83, 37.81, 12.46, 18.64, 27.26, 13.66, 23.47
their standard deviation (K): 9.82
m at the lowest temperature (2 K), from the smallest cell to the largest: 0.753, 0.671, 0.638
the largest cell's strongest wavevector at the 25 temperatures below the peak: 0.5 0 0.167 at 14; 0.5 0 0.333 at 11
its highest m there: 0.700, too low to establish an order with one wavevector

The lowest order after its own relaxation in r²SCAN+U+D4, polymorph F2. A supercell has its own k-mesh, so this energy doesn't compare with the primitive cell's
state         atoms  volume (Å³ an atom)  space group  E (eV)         gap (eV)  moments (μB)
lowest order  72     13.394               P2_1/m       -246842.88992  0.457     Co +2.58,+2.59,+2.59,+2.59,-2.58,-2.59,-2.59,-2.59 Cu |m| 0.01 to 0.48



Our DFT code, the lowest of the runs with spin–orbit coupling, polymorph F2. Fully relativistic potentials give this energy a zero of its own.
  R²SCAN+U gives a shell that isn't half full too little orbital moment, in an f shell by several times, so its orbital and total
  moments here are unreliable
Magnetization: |M| = 0.0000 μB,  M = (+0.0000, +0.0000, +0.0000) μB
E sigma→0 (E₀):  -246748.581271 eV
--- Hubbard shell moments (per corrected site; Tr N in electrons; μ in μ_B) ---
  shell 0 (Co): Tr N=7.2140  μ_S=(-0.0005, +1.9344, +1.9338)  μ_L=(-0.0178, +0.0757, +0.0553)  μ=(-0.0183, +2.0101, +1.9891)
  shell 1 (Co): Tr N=7.2137  μ_S=(-0.0003, +1.9356, +1.9352)  μ_L=(-0.0165, +0.0732, +0.0585)  μ=(-0.0169, +2.0088, +1.9937)
  shell 2 (Co): Tr N=7.2126  μ_S=(-0.0006, +1.9360, +1.9356)  μ_L=(-0.0195, +0.0755, +0.0549)  μ=(-0.0201, +2.0115, +1.9904)
  shell 3 (Co): Tr N=7.2133  μ_S=(-0.0003, +1.9360, +1.9355)  μ_L=(-0.0153, +0.0750, +0.0612)  μ=(-0.0155, +2.0110, +1.9967)
  shell 4 (Co): Tr N=7.2140  μ_S=(+0.0005, -1.9344, -1.9338)  μ_L=(+0.0178, -0.0757, -0.0553)  μ=(+0.0183, -2.0101, -1.9891)
  (the other shells' lines are left out)

Our DFT code, high-frequency dielectric tensor by linear response in HSE06, polymorph F2, and the hybrid's share of exact exchange
  4.684    0.013   -0.578
  0.013    5.902   -0.015
 -0.578   -0.015    4.683
3 / trace = 3 / 15.269 = 0.196
Our DFT code warned that the k-mesh looks too coarse for this response.



Starting structure, polymorph S73, as r²SCAN+rVV10 relaxed it
atoms  volume (Å³ an atom)
18     13.891

Our DFT code, linear response in r²SCAN+U, polymorph S73, in a first state, with U in = Co 4.0 eV, cell repeated 2×2×1
Crystal: 72 atoms, lattice volume = 1000.141 Å³
Co (atom 8 and its equivalents): n₀ = 7.1972, χ₀ = -0.3853 eV⁻¹, χ = -0.1084 eV⁻¹, U = 6.611 eV
Co (atom 9 and its equivalents): n₀ = 7.1946, χ₀ = -0.3853 eV⁻¹, χ = -0.1087 eV⁻¹, U = 6.588 eV

Our DFT code, linear response in r²SCAN+U, polymorph S73, in the lowest state of an earlier search, with U in = Co 6.6 eV, cell repeated 2×2×1
Crystal: 72 atoms, lattice volume = 1000.141 Å³
Co (atom 8 and its equivalents): n₀ = 7.2108, χ₀ = -0.0777 eV⁻¹, χ = -0.0530 eV⁻¹, U = 5.991 eV
Co (atom 9 and its equivalents): n₀ = 7.2107, χ₀ = -0.0776 eV⁻¹, χ = -0.0530 eV⁻¹, U = 5.991 eV

Our DFT code, linear response in r²SCAN+U, polymorph S73, in the lowest state of the search below, with U in = Co 5.99 eV, cell repeated 2×2×1
Crystal: 72 atoms, lattice volume = 1000.141 Å³
Co (atom 8 and its equivalents): n₀ = 7.2206, χ₀ = -0.0866 eV⁻¹, χ = -0.0566 eV⁻¹, U = 6.102 eV
Co (atom 9 and its equivalents): n₀ = 7.2205, χ₀ = -0.0864 eV⁻¹, χ = -0.0566 eV⁻¹, U = 6.101 eV



Occupation-matrix control in r²SCAN+U, polymorph S73, Co with 7 electrons: 12 of 12 starts converged (the shell has 10 high-spin fillings), and the lowest 10 are listed
start                            above lowest (eV an ion)  gap (eV)  moments (μB)
↑ z2 xz yz x2-y2 xy, ↓ xz x2-y2  0.0000                    0.00      Co +2.36,+2.36 Cu |m| 0.11 to 0.30
↑ z2 xz yz x2-y2 xy, ↓ z2 x2-y2  0.0001                    0.00      Co +2.36,+2.36 Cu |m| 0.11 to 0.30
↑ z2 xz x2-y2 xy, ↓ z2 x2-y2 xy  0.0001                    0.00      Co +2.36,+2.36 Cu |m| 0.11 to 0.30
↑ z2 xz yz x2-y2 xy, ↓ x2-y2 xy  0.1166                    0.00      O |m| 0.06 to 0.15 Co +2.44,+2.44 Cu |m| 0.15 to 0.33
↑ z2 xz yz x2-y2 xy, ↓ z2 yz     0.1166                    0.00      O |m| 0.06 to 0.15 Co +2.44,+2.44 Cu |m| 0.15 to 0.33
↑ z2 xz yz x2-y2 xy, ↓ z2 xz     0.1166                    0.00      O |m| 0.06 to 0.15 Co +2.44,+2.44 Cu |m| 0.15 to 0.33
↑ z2 xz yz x2-y2 xy, ↓ yz xy     0.1166                    0.00      O |m| 0.06 to 0.15 Co +2.44,+2.44 Cu |m| 0.15 to 0.33
↑ z2 xz yz x2-y2 xy, ↓ xz xy     0.1166                    0.00      O |m| 0.06 to 0.15 Co +2.44,+2.44 Cu |m| 0.15 to 0.33
↑ z2 xz yz x2-y2 xy, ↓ xz yz     0.1166                    0.00      O |m| 0.06 to 0.15 Co +2.44,+2.44 Cu |m| 0.15 to 0.33
↑ z2 xz yz x2-y2 xy, ↓ yz x2-y2  0.3455                    0.11      O |m| 0.09 to 0.17 Co +2.65,+2.65 Cu |m| 0.08 to 0.22

The routes to the ground state at that U, polymorph S73. Each is named for its start, which the run is free to leave. The fillings tried have the nominal charge's count of electrons, or one within an electron of it. Where none of them beat the state that the search began with, an element's lowest filling is that state's
route                          E (eV)         gap (eV)  moments (μB)
lowest of all                  -61706.97148   0.0       Co +2.36,+2.36 Cu -0.11,-0.18,-0.18,-0.30,-0.11,-0.30
each element's lowest filling  -61706.97148   0.0       Co +2.36,+2.36 Cu -0.11,-0.18,-0.18,-0.30,-0.11,-0.30
Our code's search              -61706.97148   0.0       Co +2.36,+2.36 Cu -0.11,-0.18,-0.18,-0.30,-0.11,-0.30
U-ramping                      not converged            none

Unlike fillings after relaxation of the cell and atoms in r²SCAN+U+D4, polymorph S73. The spin orders are calculated on filling 1
state      atoms  volume (Å³ an atom)  space group  E (eV)        gap (eV)  moments (μB)
filling 1  18     14.113               Cc           -61709.53014  0.061     O +0.02,-0.12,+0.02,-0.06,-0.12,-0.05,-0.06,-0.05 Co +2.51,+2.51 Cu -0.01,-0.09,-0.09,-0.48,-0.01,-0.48
filling 2  18     13.968               Cc           -61707.43283  0.099     O -0.02,-0.15,-0.02,-0.08,-0.15,-0.08,-0.08,-0.08 Co +0.87,+0.87 Cu -0.05,-0.10,-0.10,-0.48,-0.05,-0.48

The same in HSE06+D4, polymorph S73
state      E (eV)        gap (eV)  moments (μB)
filling 1  -61630.29661  1.281     Co +2.44,+2.44 Cu +0.01,-0.02,-0.02,-0.61,+0.01,-0.61
filling 2  -61628.18069  1.227     O +0.01,-0.15,+0.01,-0.07,-0.15,-0.04,-0.07,-0.04 Co +0.83,+0.83 Cu -0.01,-0.04,-0.04,-0.61,-0.01,-0.61
